# An interface by DFT for Pd: Os5Pd3

Its self-consistent runs, the preliminary ones and those for corrections included. Energies and band edges depend on the cutoff and k-points, and different programs and functionals share no zero
| Program | Functional | Cutoff (eV) | Cell | Å³/atom | k-points | Energy (eV) | Pressure (GPa) | Largest force (eV/Å) |
| --- | --- | --- | --- | --- | --- | --- | --- | --- |
| Our DFT code | r2scan | 500 | Pd1 | 14.727 | 29 | −6985.71867 | 3.240 | 0.0000 |
| Our DFT code | r2scan | 500 | Pd1 | 14.913 | 195 | −6985.74016 | 0.002 | 0.0000 |
| Our DFT code | r2scan | 500 | Pd1 | 14.921 | 413 | −6985.73847 | −0.000 | 0.0000 |
| Our DFT code | r2scan | 500 | Pt1 | 15.175 | 29 | −12536.76554 | 1.443 | 0.0000 |
| Our DFT code | r2scan | 500 | Pt1 | 15.293 | 195 | −12536.78286 | −0.001 | 0.0000 |
| Our DFT code | r2scan | 500 | Pt1 | 15.291 | 413 | −12536.78612 | −0.000 | 0.0000 |
| Our DFT code | r2scan | 500 | Pd5 | 30.824 | 24 | −34927.38686 | −1.532 | 0.0048 |
| Our DFT code | r2scan | 500 | Pd5 | 30.824 | 44 | −34927.39666 | −1.542 | 0.0120 |
| Our DFT code | r2scan | 500 | Pd1 | 14.921 | 3051 | −6985.73569 | 0.111 | 0.0000 |
| Our DFT code | r2scan | 500 | Pt5 | 31.351 | 21 | −62682.47803 | −3.153 | 0.0047 |
| Our DFT code | r2scan | 500 | Pt5 | 31.351 | 44 | −62682.50994 | −3.203 | 0.0433 |
| Our DFT code | r2scan | 500 | Pt1 | 15.291 | 3051 | −12536.78769 | 0.100 | 0.0000 |
| Our DFT code | r2scan | 500 | Pt5 | 30.842 | 24 | −62682.55999 | −1.863 | 0.0139 |
| Our DFT code | r2scan | 500 | Pd5Pt5 | 23.023 | 36 | −97611.30493 | −0.920 | 0.0328 |
| Our DFT code | r2scan | 500 | Pd5Pt5 | 23.023 | 81 | −97611.34213 | −0.966 | 0.0277 |
| Our DFT code | r2scan | 500 | Pd5 | 46.045 | 33 | −34927.39240 | −1.031 | 0.0082 |
| Our DFT code | r2scan | 500 | Pt5 | 46.045 | 33 | −62682.57223 | −1.274 | 0.0209 |
